# The study of self-trapping for F2-1: K2Na5Li19Cu4Ag2Cl32

Its other runs
| Program | Run | Functional | Cutoff or basis | Atoms | k-mesh | Energy (eV) | Levels round the gap (eV) |
| --- | --- | --- | --- | --- | --- | --- | --- |
| VASP | supercell | pbesol | 300 eV | 64 | one point | −232.63575 | 2.440 2.736 4.993 5.932 |
| VASP | supercell | r2scan+rvv10 | 330 eV | 64 | one point | −456.04575 | 2.323 2.712 5.370 6.202 |
| VASP | supercell distorted for a carrier | pbesol | 300 eV | 64 | one point | −232.15258 | 2.885 3.649 5.001 6.122 |
| VASP | supercell distorted for a carrier | pbesol | 300 eV | 64 | one point | −232.12279 | 2.889 3.684 4.967 6.116 |
| VASP | supercell distorted for a carrier | pbesol | 300 eV | 64 | one point | −232.15601 | 2.874 3.648 5.004 6.123 |
| VASP | supercell distorted for a carrier | pbesol | 300 eV | 64 | one point | −232.14653 | 2.894 3.658 4.981 6.114 |
| VASP | supercell distorted for a carrier | pbesol | 300 eV | 64 | one point | −232.14051 | 2.991 3.763 5.009 6.086 |
| VASP | supercell distorted for a carrier | pbesol | 300 eV | 64 | one point | −232.13285 | 2.892 3.674 4.977 6.119 |
| VASP | supercell distorted for a carrier | pbesol | 300 eV | 64 | one point | −232.13836 | 2.883 3.667 5.005 6.125 |
| VASP | supercell distorted for a carrier | r2scan+rvv10 | 330 eV | 64 | one point | −455.61082 | 2.960 3.678 5.339 6.391 |
| VASP | supercell distorted for a carrier | r2scan+rvv10 | 330 eV | 64 | one point | −455.61168 | 2.900 3.609 5.330 6.431 |
| VASP | supercell | pbesol | 300 eV | 64 | one point | −232.65022 | 2.401 2.816 5.053 5.937 |
| VASP | supercell | pbesol | 300 eV | 64 | one point | −232.63292 | 2.421 2.746 4.996 5.927 |
